# Self-consistent phonons for S168: CsAlSnAs2

Its self-consistent runs, the preliminary ones and those for corrections included. Energies and band edges depend on the cutoff and k-points, and different programs and functionals share no zero. A gap that is reported also takes in k-points off these meshes
| Program | Functional | Cutoff (eV) | Cell | Å³/atom | k-points | Energy (eV) | Band edges on its mesh (eV) | Pressure (GPa) | Largest force (eV/Å) |
| --- | --- | --- | --- | --- | --- | --- | --- | --- | --- |
| Our DFT code | r2scan+rvv10 | 500 | Cs2Al2Sn2As4 | 30.433 | 13 | −43979.39609 | 6.6365 7.4762 | −0.006 | 0.0425 |
| Our DFT code | r2scan+rvv10 | 500 | Cs2Al2Sn2As4 | 30.390 | 20 | −43979.41164 | 6.6490 7.4889 | 0.007 | 0.0031 |
| Our DFT code | r2scan+rvv10 | 500 | Cs2Al2Sn2As4 | 30.390 | 36 | −43979.41083 | 6.6490 7.4890 | 0.007 | 0.0029 |
| Our DFT code | r2scan+rvv10 | 500 | Cs2Al2Sn2As4 | 30.390 | 41 | −43979.41171 | 6.6418 7.5647 | 0.007 | 0.0028 |
| Our DFT code | r2scan+rvv10 | 500 | Cs6Al6Sn6As12 | 32.537 | 14 | −131933.70204 | 6.2464 6.7967 | −0.403 | 3.3711 |
| Our DFT code | r2scan+rvv10 | 500 | Cs6Al6Sn6As12 | 32.537 | 14 | −131934.58432 | 6.1789 6.8424 | 0.526 | 2.8438 |
| Our DFT code | r2scan+rvv10 | 500 | Cs6Al6Sn6As12 | 32.537 | 14 | −131935.22044 | 6.1010 6.8123 | −1.044 | 1.9349 |
| Our DFT code | r2scan+rvv10 | 500 | Cs6Al6Sn6As12 | 32.537 | 14 | −131934.08957 | 6.2354 6.9384 | −0.681 | 2.3615 |
| Our DFT code | r2scan+rvv10 | 500 | Cs6Al6Sn6As12 | 32.537 | 14 | −131934.92224 | 6.2137 6.8496 | −0.730 | 2.3585 |
| Our DFT code | r2scan+rvv10 | 500 | Cs6Al6Sn6As12 | 32.537 | 14 | −131935.38756 | 6.1072 6.7543 | −0.671 | 1.9395 |
| Our DFT code | r2scan+rvv10 | 500 | Cs6Al6Sn6As12 | 32.537 | 14 | −131934.43173 | 6.1961 7.0823 | 0.290 | 2.5881 |
| Our DFT code | r2scan+rvv10 | 500 | Cs6Al6Sn6As12 | 32.537 | 14 | −131934.18842 | 6.1463 6.9674 | 0.081 | 2.7831 |
| Our DFT code | r2scan+rvv10 | 500 | Cs6Al6Sn6As12 | 32.537 | 14 | −131935.13060 | 6.1127 6.7684 | −0.791 | 1.6260 |
| Our DFT code | r2scan+rvv10 | 500 | Cs6Al6Sn6As12 | 32.537 | 14 | −131934.68552 | 6.0756 6.8194 | −1.351 | 2.6354 |
| Our DFT code | r2scan+rvv10 | 500 | Cs6Al6Sn6As12 | 32.537 | 14 | −131934.50863 | 6.1229 7.0555 | −0.477 | 2.6252 |
| Our DFT code | r2scan+rvv10 | 500 | Cs6Al6Sn6As12 | 32.537 | 14 | −131934.70539 | 6.0979 6.9265 | −0.435 | 1.9576 |
| Our DFT code | r2scan+rvv10 | 500 | Cs6Al6Sn6As12 | 32.537 | 14 | −131935.04014 | 5.9779 6.8909 | −0.791 | 2.4844 |
| Our DFT code | r2scan+rvv10 | 500 | Cs6Al6Sn6As12 | 32.537 | 14 | −131935.46434 | 6.0950 6.8444 | −0.377 | 2.1850 |
